# More states and competing phases in DFT: Lu2Cr3I12F3

DFT here is VASP in r²SCAN+rVV10.

S16, as DFT relaxed it:
P1; a 10.778, b 11.837, c 12.051, α 70.7, β 74.6, γ 80.0
Lu 0.114 0.033 0.119
Lu 0.109 0.355 0.131
Lu 0.273 0.454 0.292
Lu 0.286 0.747 0.293
Cr 0.495 0.836 0.499
Cr 0.494 0.175 0.498
Cr 0.698 0.237 0.701
Cr 0.698 0.571 0.701
Cr 0.897 0.634 0.907
Cr 0.898 0.971 0.905
I 0.327 0.188 0.049
I 0.707 0.147 0.939
I 0.501 0.274 0.256
I 0.703 0.498 0.940
I 0.499 0.896 0.259
I 0.889 0.542 0.154
I 0.689 0.660 0.464
I 0.894 0.899 0.149
I 0.688 0.311 0.464
I 0.673 0.994 0.451
I 0.315 0.020 0.538
I 0.892 0.060 0.665
I 0.892 0.708 0.667
I 0.879 0.393 0.650
I 0.518 0.417 0.749
I 0.292 0.344 0.548
I 0.093 0.459 0.871
I 0.295 0.693 0.549
I 0.085 0.119 0.864
I 0.076 0.788 0.861
I 0.718 0.817 0.949
I 0.506 0.748 0.736
I 0.312 0.846 0.031
I 0.506 0.097 0.735
F 0.023 0.188 0.175
F 0.399 0.590 0.256
F 0.157 0.611 0.329
F 0.146 0.904 0.283
F 0.126 0.340 0.308
F 0.250 0.472 0.116
Lu has 6 I/F at 2.13–3.05 Å; Cr has 6 I at 2.71–2.79 Å.

The relaxation of S16 on the coarser k-mesh, printed by the script:
step   energy/eV  volume/Å³  force/(eV/Å)  pressure/GPa  cycles
   1    -908.762   1352.469        0.2693         0.847      29
   2  -908.79779   1379.644        0.2698         0.535      23
   3  -908.86223   1383.237         0.107          0.07      20
   4  -908.85484   1387.271        0.2252        -0.047      21
   5  -908.86644   1388.291        0.0132         0.002      26
   6  -908.86686   1392.771         0.029         0.054      32
   7   -908.8346   1416.756        0.1587        -0.273      22
   8  -908.86742   1395.901        0.1053        -1.086      24
   9   -908.8668   1393.014        0.0229        -0.063      19

VASP's OSZICAR for S16, on the final 3×2×2 k-mesh:
       N       E                     dE             d eps       ncg     rms          rms(c)
DAV:   1     0.909374199761E+04    0.90937E+04   -0.11817E+05 13032   0.329E+03
DAV:   2     0.312084637170E+04   -0.59729E+04   -0.52078E+04 10568   0.151E+03
DAV:   3     0.966445158446E+02   -0.30242E+04   -0.28781E+04 12952   0.732E+02
DAV:   4    -0.783674314406E+03   -0.88032E+03   -0.82388E+03 15152   0.419E+02
DAV:   5    -0.980126884699E+03   -0.19645E+03   -0.18905E+03 15400   0.254E+02
DAV:   6    -0.100962795751E+04   -0.29501E+02   -0.28446E+02 15600   0.759E+01    0.517E+01
DAV:   7    -0.902894277602E+03    0.10673E+03   -0.17406E+02 14264   0.894E+01    0.295E+01
DAV:   8    -0.906717332939E+03   -0.38231E+01   -0.47047E+01 15264   0.359E+01    0.217E+01
DAV:   9    -0.907990966867E+03   -0.12736E+01   -0.15770E+01 14272   0.385E+01    0.138E+01
DAV:  10    -0.908531161146E+03   -0.54019E+00   -0.86938E+00 15456   0.213E+01    0.738E+00
DAV:  11    -0.908964413898E+03   -0.43325E+00   -0.45951E+00 13720   0.165E+01    0.529E+00
DAV:  12    -0.908938444721E+03    0.25969E-01   -0.18509E+00 13880   0.158E+01    0.217E+00
DAV:  13    -0.909055623490E+03   -0.11718E+00   -0.11204E+00 13880   0.669E+00    0.162E+00
DAV:  14    -0.909078826667E+03   -0.23203E-01   -0.36600E-01 14944   0.305E+00    0.161E+00
DAV:  15    -0.909097719400E+03   -0.18893E-01   -0.13610E-01 15024   0.178E+00    0.181E+00
DAV:  16    -0.909087951532E+03    0.97679E-02   -0.33533E-02 13128   0.192E+00    0.149E+00
DAV:  17    -0.909100589286E+03   -0.12638E-01   -0.15471E-01 13096   0.219E+00    0.122E+00
DAV:  18    -0.909088756431E+03    0.11833E-01   -0.46519E-02 11936   0.273E+00    0.835E-01
DAV:  19    -0.909085535856E+03    0.32206E-02   -0.27509E-02 12688   0.100E+00    0.559E-01
DAV:  20    -0.909085631864E+03   -0.96007E-04   -0.11149E-02 14840   0.426E-01    0.447E-01
DAV:  21    -0.909084840314E+03    0.79155E-03   -0.18255E-03 14056   0.356E-01    0.348E-01
DAV:  22    -0.909083271588E+03    0.15687E-02   -0.12196E-03 13720   0.651E-01    0.109E-01
DAV:  23    -0.909083300684E+03   -0.29096E-04   -0.10775E-03 13400   0.280E-01    0.692E-02
DAV:  24    -0.909083374390E+03   -0.73706E-04   -0.90342E-04 11160   0.133E-01    0.712E-02
DAV:  25    -0.909083424190E+03   -0.49800E-04   -0.32257E-04  9536   0.790E-02    0.727E-02
DAV:  26    -0.909083236222E+03    0.18797E-03   -0.70366E-05  8336   0.129E-01    0.425E-02
DAV:  27    -0.909083053243E+03    0.18298E-03   -0.12587E-04  9336   0.253E-01    0.277E-02
DAV:  28    -0.909083122267E+03   -0.69023E-04   -0.30165E-04 10560   0.687E-02    0.283E-02
DAV:  29    -0.909083137644E+03   -0.15378E-04   -0.37038E-05  7472   0.422E-02    0.263E-02
DAV:  30    -0.909083147239E+03   -0.95942E-05   -0.87445E-06  6000   0.322E-02
   1 F= -.90908315E+03 E0= -.90908315E+03  d E =-.114628E-40  mag=    18.0000

S17, as DFT relaxed it:
P1; a 11.279, b 11.695, c 12.029, α 118.9, β 101.7, γ 90.3
Lu 0.991 0.349 0.029
Lu 0.822 0.248 0.186
Lu 0.818 0.951 0.190
Lu 0.996 0.669 0.021
Cr 0.201 0.073 0.810
Cr 0.608 0.534 0.402
Cr 0.202 0.736 0.806
Cr 0.403 0.470 0.604
Cr 0.402 0.138 0.607
Cr 0.609 0.879 0.409
I 0.246 0.996 0.993
I 0.248 0.330 0.006
I 0.955 0.079 0.807
I 0.441 0.075 0.801
I 0.564 0.618 0.224
I 0.368 0.531 0.410
I 0.852 0.522 0.408
I 0.562 0.278 0.200
I 0.450 0.396 0.789
I 0.153 0.816 0.627
I 0.958 0.722 0.801
I 0.441 0.728 0.796
I 0.162 0.481 0.609
I 0.642 0.469 0.594
I 0.069 0.624 0.247
I 0.562 0.954 0.222
I 0.731 0.667 0.990
I 0.252 0.675 0.003
I 0.658 0.794 0.587
I 0.348 0.211 0.421
I 0.162 0.133 0.613
I 0.644 0.132 0.609
I 0.368 0.883 0.415
I 0.852 0.899 0.413
F 0.957 0.459 0.929
F 0.809 0.309 0.040
F 0.881 0.157 0.304
F 0.003 0.283 0.171
F 0.778 0.038 0.065
F 0.985 0.873 0.153
Lu has 6 I/F at 2.13–3.01 Å; Cr has 6 I at 2.70–2.77 Å.

The relaxation of S17 on the coarser k-mesh, printed by the script:
step   energy/eV  volume/Å³  force/(eV/Å)  pressure/GPa  cycles
   1  -909.09756   1366.991        0.2804         0.724      29
   2   -909.1103   1394.461        0.3119         0.456      23
   3  -909.15582   1392.415        0.1325        -0.099      19
   4  -909.14668     1380.8        0.2211        -0.319      28
   5  -909.11728   1361.274        0.1861         0.255      31
   6  -909.13582   1375.172        0.2228         0.238      24
   7  -909.15772   1392.415        0.1302         0.756      28
   8  -909.13156   1420.405        0.1375        -0.313      22
   9  -909.15619   1402.379        0.0746        -0.102      21
  10  -909.16082   1396.693         0.057         0.092      20
  11  -909.16019   1394.629        0.0724        -0.055      24
  12   -909.1005   1375.629        0.4167         0.173      18
  13  -909.15087   1382.605        0.1915         0.072      17
  14   -909.1389   1371.885        0.2123         0.366      19
  15  -909.14917   1371.913        0.1081         0.162      21
  16  -909.12926   1361.831        0.1793         0.284      21
  17   -909.1437   1363.942        0.0663         0.246      23
  18   -909.1411   1361.535        0.0282         0.349      25
  19  -909.13815   1359.571        0.0167         0.099      21
  20   -909.0661   1340.195        0.1427         0.259      31
  21  -909.09964   1345.212        0.0736         0.397      18
  22  -909.12499   1361.881        0.1258         0.336      20
  23  -909.11843   1350.421        0.0196          0.38      21

VASP's OSZICAR for S17, on the final 2×3×3 k-mesh:
       N       E                     dE             d eps       ncg     rms          rms(c)
DAV:   1     0.916847531029E+04    0.91685E+04   -0.11945E+05 16184   0.336E+03
DAV:   2     0.317369003546E+04   -0.59948E+04   -0.52596E+04 13056   0.154E+03
DAV:   3     0.106271499973E+03   -0.30674E+04   -0.29245E+04 16168   0.752E+02
DAV:   4    -0.780383911561E+03   -0.88666E+03   -0.83007E+03 18852   0.427E+02
DAV:   5    -0.978558244277E+03   -0.19817E+03   -0.19037E+03 19192   0.257E+02
DAV:   6    -0.100899591622E+04   -0.30438E+02   -0.29322E+02 19296   0.771E+01    0.519E+01
DAV:   7    -0.902703082241E+03    0.10629E+03   -0.17648E+02 17760   0.910E+01    0.298E+01
DAV:   8    -0.906631974936E+03   -0.39289E+01   -0.48138E+01 19032   0.365E+01    0.218E+01
DAV:   9    -0.907928905879E+03   -0.12969E+01   -0.16180E+01 18080   0.385E+01    0.139E+01
DAV:  10    -0.908514841127E+03   -0.58594E+00   -0.89438E+00 18760   0.218E+01    0.742E+00
DAV:  11    -0.908913494145E+03   -0.39865E+00   -0.42773E+00 17392   0.148E+01    0.534E+00
DAV:  12    -0.908880065063E+03    0.33429E-01   -0.18166E+00 17896   0.160E+01    0.217E+00
DAV:  13    -0.909007656233E+03   -0.12759E+00   -0.12692E+00 17296   0.739E+00    0.163E+00
DAV:  14    -0.909035515567E+03   -0.27859E-01   -0.39789E-01 18824   0.276E+00    0.169E+00
DAV:  15    -0.909052721740E+03   -0.17206E-01   -0.96111E-02 18720   0.173E+00    0.192E+00
DAV:  16    -0.909032065139E+03    0.20657E-01   -0.44824E-02 15904   0.227E+00    0.127E+00
DAV:  17    -0.909047140896E+03   -0.15076E-01   -0.21908E-01 16384   0.234E+00    0.109E+00
DAV:  18    -0.909042054356E+03    0.50865E-02   -0.75161E-02 16336   0.187E+00    0.982E-01
DAV:  19    -0.909035785745E+03    0.62686E-02   -0.23316E-02 16232   0.910E-01    0.686E-01
DAV:  20    -0.909032426305E+03    0.33594E-02   -0.15167E-02 16984   0.831E-01    0.386E-01
DAV:  21    -0.909032534305E+03   -0.10800E-03   -0.14823E-02 17968   0.651E-01    0.194E-01
DAV:  22    -0.909032710844E+03   -0.17654E-03   -0.40358E-03 16088   0.291E-01    0.159E-01
DAV:  23    -0.909032278096E+03    0.43275E-03   -0.66176E-04 14696   0.243E-01    0.966E-02
DAV:  24    -0.909032117404E+03    0.16069E-03   -0.64783E-04 15152   0.226E-01    0.526E-02
DAV:  25    -0.909032019680E+03    0.97724E-04   -0.48589E-04 14968   0.223E-01    0.370E-02
DAV:  26    -0.909032018940E+03    0.74000E-06   -0.61605E-04 11880   0.110E-01    0.321E-02
DAV:  27    -0.909032047585E+03   -0.28645E-04   -0.31353E-04 10192   0.691E-02    0.355E-02
DAV:  28    -0.909032036301E+03    0.11284E-04   -0.27979E-05  8856   0.676E-02
   1 F= -.90903204E+03 E0= -.90903204E+03  d E =-.751260E-24  mag=    18.0000

S18, as DFT relaxed it:
P1; a 10.476, b 12.027, c 12.396, α 81.1, β 76.4, γ 67.3
Lu 0.917 0.650 0.920
Lu 0.916 0.942 0.918
Lu 0.079 0.033 0.084
Lu 0.083 0.394 0.081
Cr 0.302 0.439 0.298
Cr 0.304 0.768 0.298
Cr 0.511 0.835 0.497
Cr 0.511 0.167 0.494
Cr 0.715 0.231 0.701
Cr 0.714 0.569 0.703
I 0.688 0.556 0.929
I 0.317 0.800 0.072
I 0.509 0.141 0.714
I 0.322 0.469 0.070
I 0.288 0.153 0.014
I 0.867 0.279 0.132
I 0.687 0.186 0.928
I 0.504 0.213 0.273
I 0.909 0.338 0.680
I 0.514 0.857 0.273
I 0.500 0.540 0.273
I 0.106 0.665 0.331
I 0.507 0.793 0.720
I 0.721 0.258 0.476
I 0.707 0.941 0.457
I 0.314 0.062 0.531
I 0.092 0.990 0.325
I 0.928 0.007 0.674
I 0.086 0.354 0.324
I 0.928 0.658 0.676
I 0.720 0.612 0.478
I 0.520 0.461 0.729
I 0.301 0.389 0.520
I 0.302 0.744 0.522
F 0.050 0.756 0.892
F 0.787 0.834 0.958
F 0.927 0.574 0.088
F 0.921 0.958 0.087
F 0.078 0.472 0.914
F 0.079 0.011 0.916
Lu has 6 I/F at 2.13–2.99 Å; Cr has 6 I at 2.70–2.78 Å.

The relaxation of S18 on the coarser k-mesh, printed by the script:
step   energy/eV  volume/Å³  force/(eV/Å)  pressure/GPa  cycles
   1  -908.76522   1351.423        0.2823         0.828      34
   2  -908.80807   1378.583        0.2862          0.44      24
   3  -908.86836   1382.054        0.0546         0.014      19
   4  -908.87057   1388.514        0.0268        -0.012      21
   5  -908.86641   1402.204        0.0278        -0.119      21
   6  -908.87043   1397.052        0.0249         -0.03      22

VASP's OSZICAR for S18, on the final 3×2×2 k-mesh:
       N       E                     dE             d eps       ncg     rms          rms(c)
DAV:   1     0.912742547614E+04    0.91274E+04   -0.11861E+05 12860   0.331E+03
DAV:   2     0.313376739518E+04   -0.59937E+04   -0.52686E+04 10616   0.153E+03
DAV:   3     0.104311412275E+03   -0.30295E+04   -0.28900E+04 12904   0.747E+02
DAV:   4    -0.779564298450E+03   -0.88388E+03   -0.82801E+03 15046   0.426E+02
DAV:   5    -0.978659772841E+03   -0.19910E+03   -0.19137E+03 15304   0.258E+02
DAV:   6    -0.100917124103E+04   -0.30511E+02   -0.29417E+02 15432   0.768E+01    0.522E+01
DAV:   7    -0.902354287291E+03    0.10682E+03   -0.18477E+02 14208   0.909E+01    0.297E+01
DAV:   8    -0.906589039273E+03   -0.42348E+01   -0.48453E+01 15136   0.366E+01    0.218E+01
DAV:   9    -0.907866910268E+03   -0.12779E+01   -0.15936E+01 14144   0.384E+01    0.137E+01
DAV:  10    -0.908452198771E+03   -0.58529E+00   -0.92496E+00 14736   0.236E+01    0.738E+00
DAV:  11    -0.908969740223E+03   -0.51754E+00   -0.52645E+00 13904   0.156E+01    0.539E+00
DAV:  12    -0.908925235820E+03    0.44504E-01   -0.20242E+00 14048   0.149E+01    0.228E+00
DAV:  13    -0.909057880879E+03   -0.13265E+00   -0.11385E+00 13712   0.610E+00    0.159E+00
DAV:  14    -0.909083360157E+03   -0.25479E-01   -0.37980E-01 14816   0.321E+00    0.152E+00
DAV:  15    -0.909097764261E+03   -0.14404E-01   -0.15048E-01 15080   0.190E+00    0.161E+00
DAV:  16    -0.909099587625E+03   -0.18234E-02   -0.23658E-02 14224   0.146E+00    0.207E+00
DAV:  17    -0.909089472660E+03    0.10115E-01   -0.47587E-02 12144   0.368E+00    0.529E-01
DAV:  18    -0.909091615091E+03   -0.21424E-02   -0.42169E-02 14344   0.885E-01    0.603E-01
DAV:  19    -0.909092057400E+03   -0.44231E-03   -0.63794E-03 14376   0.524E-01    0.536E-01
DAV:  20    -0.909092320816E+03   -0.26342E-03   -0.24616E-03 14312   0.247E-01    0.492E-01
DAV:  21    -0.909091903408E+03    0.41741E-03   -0.76806E-04 11520   0.413E-01    0.441E-01
DAV:  22    -0.909091833374E+03    0.70035E-04   -0.15565E-03 13424   0.430E-01    0.427E-01
DAV:  23    -0.909091867685E+03   -0.34312E-04   -0.84274E-04 12792   0.192E-01    0.416E-01
DAV:  24    -0.909091873332E+03   -0.56474E-05   -0.43514E-04  9760   0.857E-02    0.411E-01
DAV:  25    -0.909091818664E+03    0.54669E-04   -0.50091E-05  8192   0.852E-02    0.401E-01
DAV:  26    -0.909091565752E+03    0.25291E-03   -0.25382E-04  8904   0.379E-01    0.344E-01
DAV:  27    -0.909091509789E+03    0.55964E-04   -0.59085E-04 11584   0.134E-01    0.311E-01
DAV:  28    -0.909091537375E+03   -0.27586E-04   -0.23267E-04  8168   0.834E-02    0.308E-01
DAV:  29    -0.909091541876E+03   -0.45010E-05   -0.41721E-05  7552   0.392E-02
   1 F= -.90909154E+03 E0= -.90909154E+03  d E =-.592812E-40  mag=    18.0000
